# A search under pressure: Ga2Sb5F21

DFT here is VASP in r²SCAN+rVV10.

S1 at 10 GPa, as DFT relaxed it:
C2; a 15.743, b 4.274, c 9.737, α 90.0, β 93.5, γ 90.0
Ga 4c 0.705 0.186 0.108
Sb 4c 0.554 0.700 0.333
Sb 2a 0.000 0.638 0.000
Sb 4c 0.673 0.173 0.619
F 4c 0.710 0.547 0.510
F 4c 0.986 0.000 0.869
F 4c 0.623 0.327 0.972
F 4c 0.537 0.977 0.752
F 4c 0.804 0.010 0.772
F 4c 0.867 0.584 0.589
F 4c 0.609 0.984 0.174
F 4c 0.789 0.018 0.233
F 4c 0.928 0.969 0.391
F 2b 0.000 0.441 0.500
F 4c 0.706 0.840 0.988
Ga has 6 F at 1.83–1.89 Å; Sb has 4 to 6 F at 2.00–2.36 Å.

VASP's OSZICAR for S1 at 10 GPa, and the stress from its OUTCAR, to which the script adds a correction for the finite basis (the Pulay stress):
       N       E                     dE             d eps       ncg     rms          rms(c)
DAV:   1    -0.278492508454E+03   -0.27849E+03   -0.58482E+00 14000   0.347E+01    0.267E+00
DAV:   2    -0.278432983443E+03    0.59525E-01   -0.10846E+00 14140   0.157E+01    0.120E+00
DAV:   3    -0.278447063015E+03   -0.14080E-01   -0.26764E-01 15360   0.616E+00    0.106E+00
DAV:   4    -0.278451411038E+03   -0.43480E-02   -0.46518E-02 15300   0.155E+00    0.121E+00
DAV:   5    -0.278452700259E+03   -0.12892E-02   -0.14140E-02 15360   0.710E-01    0.182E+00
DAV:   6    -0.278452883071E+03   -0.18281E-03   -0.13555E-02 15360   0.125E+00    0.793E-01
DAV:   7    -0.278453093366E+03   -0.21030E-03   -0.55422E-03 15360   0.451E-01    0.772E-01
DAV:   8    -0.278453110589E+03   -0.17223E-04   -0.27902E-03 13830   0.262E-01    0.743E-01
DAV:   9    -0.278453089563E+03    0.21027E-04   -0.15656E-03 14080   0.164E-01    0.701E-01
DAV:  10    -0.278452793079E+03    0.29648E-03   -0.11907E-03 13260   0.153E-01    0.511E-01
DAV:  11    -0.278452035621E+03    0.75746E-03   -0.10682E-03 13130   0.182E-01    0.911E-02
DAV:  12    -0.278452252639E+03   -0.21702E-03   -0.52284E-04 13250   0.114E-01    0.245E-01
DAV:  13    -0.278452140683E+03    0.11196E-03   -0.29681E-04 11650   0.685E-02    0.231E-01
DAV:  14    -0.278452095336E+03    0.45347E-04   -0.16755E-04 11440   0.685E-02    0.221E-01
DAV:  15    -0.278451965844E+03    0.12949E-03   -0.10523E-04  9750   0.631E-02    0.177E-01
DAV:  16    -0.278451722750E+03    0.24309E-03   -0.92800E-05 10130   0.677E-02    0.399E-02
DAV:  17    -0.278451512312E+03    0.21044E-03   -0.79052E-05  9790   0.484E-02    0.501E-02
DAV:  18    -0.278451530714E+03   -0.18402E-04   -0.37117E-05  8960   0.540E-02    0.258E-02
DAV:  19    -0.278451550901E+03   -0.20187E-04   -0.14841E-05  7680   0.387E-02    0.314E-03
DAV:  20    -0.278451552972E+03   -0.20715E-05   -0.92017E-06  7550   0.370E-02
   1 F= -.27845155E+03 E0= -.27845155E+03  d E =-.318635E-18
  in kB      94.76169    94.88348    93.99987    -0.00000     0.00000    -0.08376
  external pressure =       94.55 kB  Pullay stress =        0.00 kB

P1 at 10 GPa, as DFT relaxed it:
P1; a 6.985, b 7.104, c 7.331, α 83.0, β 79.0, γ 63.8
Ga 0.183 0.614 0.093
Ga 0.029 0.903 0.488
Sb 0.705 0.502 0.333
Sb 0.657 0.711 0.793
Sb 0.389 0.095 0.219
Sb 0.362 0.321 0.650
Sb 0.941 0.118 0.930
F 0.930 0.164 0.357
F 0.316 0.854 0.377
F 0.722 0.415 0.066
F 0.764 0.311 0.745
F 0.105 0.991 0.681
F 0.456 0.667 0.675
F 0.655 0.771 0.174
F 0.006 0.460 0.192
F 0.078 0.361 0.803
F 0.775 0.951 0.646
F 0.814 0.628 0.511
F 0.206 0.239 0.478
F 0.352 0.407 0.922
F 0.661 0.086 0.002
F 0.000 0.763 0.926
F 0.367 0.432 0.254
F 0.598 0.056 0.373
F 0.002 0.812 0.269
F 0.146 0.624 0.579
F 0.356 0.757 0.023
F 0.412 0.021 0.794
Ga has 6 F at 1.82–1.98 Å; Sb has 4 to 6 F at 1.92–2.37 Å.

VASP's OSZICAR for P1 at 10 GPa, and the stress from its OUTCAR, to which the script adds a correction for the finite basis (the Pulay stress):
       N       E                     dE             d eps       ncg     rms          rms(c)
DAV:   1    -0.278469054408E+03   -0.27847E+03   -0.63697E+00 16710   0.345E+01    0.449E+00
DAV:   2    -0.278106227286E+03    0.36283E+00   -0.15945E+00 17145   0.218E+01    0.131E+00
DAV:   3    -0.278118148768E+03   -0.11921E-01   -0.27710E-01 17160   0.484E+00    0.136E+00
DAV:   4    -0.278120488988E+03   -0.23402E-02   -0.28019E-02 16710   0.920E-01    0.146E+00
DAV:   5    -0.278120628761E+03   -0.13977E-03   -0.98440E-03 17160   0.986E-01    0.217E+00
DAV:   6    -0.278120734782E+03   -0.10602E-03   -0.14439E-02 16890   0.162E+00    0.593E-01
DAV:   7    -0.278120024789E+03    0.70999E-03   -0.53150E-03 17070   0.902E-01    0.501E-01
DAV:   8    -0.278120140096E+03   -0.11531E-03   -0.93138E-04 14460   0.161E-01    0.476E-01
DAV:   9    -0.278120174144E+03   -0.34048E-04   -0.72472E-04 14415   0.161E-01    0.481E-01
DAV:  10    -0.278120072718E+03    0.10143E-03   -0.21432E-04 12255   0.706E-02    0.406E-01
DAV:  11    -0.278119766580E+03    0.30614E-03   -0.24831E-04 14355   0.101E-01    0.204E-01
DAV:  12    -0.278119650769E+03    0.11581E-03   -0.12655E-04 13410   0.979E-02    0.115E-01
DAV:  13    -0.278119658142E+03   -0.73726E-05   -0.40497E-05 11850   0.426E-02
   1 F= -.27811966E+03 E0= -.27811966E+03  d E =-.718529E-29
  in kB      92.46644    92.04269    92.78498    -0.36049    -0.12981    -0.00226
  external pressure =       92.43 kB  Pullay stress =        0.00 kB

S2 at 10 GPa, as DFT relaxed it:
P1; a 4.474, b 8.166, c 9.181, α 89.5, β 89.6, γ 81.8
Ga 0.520 0.588 0.541
Ga 0.071 0.443 0.797
Sb 0.891 0.876 0.329
Sb 0.229 0.035 0.655
Sb 0.553 0.677 0.012
Sb 0.057 0.368 0.279
Sb 0.680 0.136 0.991
F 0.428 0.480 0.106
F 0.921 0.951 0.781
F 0.291 0.779 0.618
F 0.396 0.998 0.893
F 0.745 0.664 0.231
F 0.904 0.417 0.978
F 0.302 0.186 0.111
F 0.817 0.719 0.505
F 0.459 0.931 0.375
F 0.773 0.404 0.465
F 0.810 0.177 0.251
F 0.425 0.306 0.850
F 0.190 0.792 0.102
F 0.667 0.928 0.118
F 0.196 0.635 0.865
F 0.292 0.598 0.373
F 0.305 0.234 0.416
F 0.876 0.048 0.521
F 0.711 0.563 0.728
F 0.934 0.249 0.730
F 0.254 0.453 0.616
Ga has 6 F at 1.84–1.92 Å; Sb has 3 to 5 F at 1.91–2.32 Å.

VASP's OSZICAR for S2 at 10 GPa, and the stress from its OUTCAR, to which the script adds a correction for the finite basis (the Pulay stress):
       N       E                     dE             d eps       ncg     rms          rms(c)
DAV:   1    -0.278613698009E+03   -0.27861E+03   -0.55033E+00 13690   0.352E+01    0.269E+00
DAV:   2    -0.278555082345E+03    0.58616E-01   -0.10352E+00 13530   0.162E+01    0.121E+00
DAV:   3    -0.278567386287E+03   -0.12304E-01   -0.26384E-01 14500   0.662E+00    0.106E+00
DAV:   4    -0.278572339893E+03   -0.49536E-02   -0.55494E-02 14580   0.188E+00    0.117E+00
DAV:   5    -0.278573948213E+03   -0.16083E-02   -0.16287E-02 14640   0.794E-01    0.169E+00
DAV:   6    -0.278574649544E+03   -0.70133E-03   -0.14828E-02 14180   0.153E+00    0.962E-01
DAV:   7    -0.278574823936E+03   -0.17439E-03   -0.59557E-03 14720   0.536E-01    0.924E-01
DAV:   8    -0.278574896075E+03   -0.72140E-04   -0.29090E-03 13070   0.303E-01    0.907E-01
DAV:   9    -0.278574937276E+03   -0.41200E-04   -0.15461E-03 13180   0.164E-01    0.918E-01
DAV:  10    -0.278574947101E+03   -0.98252E-05   -0.85083E-04 12680   0.127E-01    0.933E-01
DAV:  11    -0.278574921905E+03    0.25195E-04   -0.51565E-04 12080   0.987E-02    0.923E-01
DAV:  12    -0.278574134244E+03    0.78766E-03   -0.86825E-04 12310   0.161E-01    0.334E-01
DAV:  13    -0.278573339895E+03    0.79435E-03   -0.67998E-04 11820   0.293E-01    0.732E-02
DAV:  14    -0.278573796858E+03   -0.45696E-03   -0.23830E-04 12460   0.102E-01    0.274E-01
DAV:  15    -0.278573694688E+03    0.10217E-03   -0.12383E-04 10320   0.774E-02    0.258E-01
DAV:  16    -0.278573395594E+03    0.29909E-03   -0.12979E-04 11210   0.864E-02    0.112E-01
DAV:  17    -0.278573042597E+03    0.35300E-03   -0.12293E-04 10080   0.870E-02    0.501E-02
DAV:  18    -0.278573041809E+03    0.78779E-06   -0.67670E-05  9620   0.533E-02
   1 F= -.27857304E+03 E0= -.27857304E+03  d E =-.268068E-16
  in kB      94.13188    94.12890    94.20239     0.19871     0.08583     0.10758
  external pressure =       94.15 kB  Pullay stress =        0.00 kB

GaF3 at 10 GPa, as DFT relaxed it:
R-3c; a 4.581, b 4.581, c 13.007, α 90.0, β 90.0, γ 120.0
Ga 6b 0.000 0.000 0.500
F 18e 0.668 0.667 0.417
Ga has 6 F at 1.87 Å.

VASP's OSZICAR for GaF3 at 10 GPa, and the stress from its OUTCAR, to which the script adds a correction for the finite basis (the Pulay stress):
       N       E                     dE             d eps       ncg     rms          rms(c)
DAV:   1    -0.618994358987E+02   -0.61899E+02   -0.15314E+00 12216   0.172E+01    0.209E+00
DAV:   2    -0.618982888816E+02    0.11470E-02   -0.15328E-01 15128   0.598E+00    0.192E+00
DAV:   3    -0.618985565665E+02   -0.26768E-03   -0.12248E-02 15656   0.124E+00    0.108E+00
DAV:   4    -0.618971176465E+02    0.14389E-02   -0.13758E-03 13384   0.621E-01    0.238E-01
DAV:   5    -0.618967595736E+02    0.35807E-03   -0.29532E-04 13912   0.296E-01    0.967E-02
DAV:   6    -0.618964336736E+02    0.32590E-03   -0.50911E-05 15480   0.874E-02    0.714E-02
DAV:   7    -0.618966142866E+02   -0.18061E-03   -0.45451E-06  9760   0.307E-02    0.420E-03
DAV:   8    -0.618966323912E+02   -0.18105E-04   -0.23460E-06  9536   0.155E-02    0.442E-03
DAV:   9    -0.618966251909E+02    0.72003E-05   -0.56686E-07  9640   0.114E-02    0.146E-03
DAV:  10    -0.618966241892E+02    0.10016E-05   -0.14010E-07  9640   0.566E-03
   1 F= -.61896624E+02 E0= -.61896624E+02  d E =-.316096E-33
  in kB      91.69168    91.69168    93.43276     0.00000     0.00000     0.00000
  external pressure =       92.27 kB  Pullay stress =        0.00 kB

SbF3 at 10 GPa, as DFT relaxed it:
P21; a 7.873, b 6.697, c 8.236, α 90.0, β 118.5, γ 90.0
Sb 2a 0.004 0.783 0.919
Sb 2a 0.511 0.718 0.926
Sb 2a 0.023 0.830 0.421
Sb 2a 0.506 0.691 0.410
F 2a 0.402 0.035 0.844
F 2a 0.193 0.181 0.541
F 2a 0.566 0.974 0.390
F 2a 0.849 0.637 0.027
F 2a 0.934 0.049 0.628
F 2a 0.685 0.906 0.132
F 2a 0.132 0.874 0.183
F 2a 0.826 0.008 0.913
F 2a 0.661 0.348 0.485
F 2a 0.320 0.239 0.324
F 2a 0.837 0.233 0.319
F 2a 0.350 0.799 0.045
Sb has 4 or 5 F at 1.98–2.39 Å.

VASP's OSZICAR for SbF3 at 10 GPa, and the stress from its OUTCAR, to which the script adds a correction for the finite basis (the Pulay stress):
       N       E                     dE             d eps       ncg     rms          rms(c)
DAV:   1    -0.348049785414E+03   -0.34805E+03   -0.63006E+00 14560   0.368E+01    0.297E+00
DAV:   2    -0.347934287751E+03    0.11550E+00   -0.97376E-01 14880   0.182E+01    0.109E+00
DAV:   3    -0.347942260225E+03   -0.79725E-02   -0.24939E-01 15540   0.552E+00    0.787E-01
DAV:   4    -0.347944009169E+03   -0.17489E-02   -0.22124E-02 15150   0.219E+00    0.693E-01
DAV:   5    -0.347946235741E+03   -0.22266E-02   -0.74227E-03 15540   0.196E+00    0.309E-01
DAV:   6    -0.347944275497E+03    0.19602E-02   -0.64548E-03 15470   0.161E+00    0.425E-02
DAV:   7    -0.347944293400E+03   -0.17903E-04   -0.75300E-04 15410   0.259E-01    0.472E-02
DAV:   8    -0.347944280439E+03    0.12962E-04   -0.13952E-05  6840   0.664E-02    0.323E-02
DAV:   9    -0.347944188763E+03    0.91675E-04   -0.38852E-05  7610   0.178E-01    0.235E-02
DAV:  10    -0.347944178762E+03    0.10002E-04   -0.14814E-05  6030   0.839E-02    0.109E-02
DAV:  11    -0.347944181477E+03   -0.27153E-05   -0.84343E-06  5490   0.542E-02
   1 F= -.34794418E+03 E0= -.34794418E+03  d E =-.695744E-16
  in kB      95.41249    95.41738    95.34729     0.00000     0.00000    -0.07118
  external pressure =       95.39 kB  Pullay stress =        0.00 kB
